# The study of a defect in HSE06 for F1-1: Ca3Sc2P4O16

Its self-consistent runs, the preliminary ones and those for corrections included. Energies and band edges depend on the cutoff and k-points, and different programs and functionals share no zero. A gap that is reported also takes in k-points off these meshes
| Program | Functional | Cutoff (eV) | Cell | Å³/atom | k-points | Energy (eV) | Band edges on its mesh (eV) | Pressure (GPa) | Largest force (eV/Å) |
| --- | --- | --- | --- | --- | --- | --- | --- | --- | --- |
| Our DFT code | r2scan+rvv10 | 500 | Ca6Sc4P8O32 | 12.621 | 10 | −43813.46062 | 4.8221 9.8444 | 0.367 | 0.0833 |
| Our DFT code | r2scan+rvv10 | 500 | Ca6Sc4P8O32 | 12.652 | 10 | −43813.46331 | 4.7976 9.8085 | −0.000 | 0.0037 |
| Our DFT code | r2scan+rvv10 | 500 | Ca6Sc4P8O32 | 12.652 | 38 | −43813.46349 | 4.7984 9.8081 | −0.000 | 0.0038 |
| Our DFT code | r2scan (the frozen core as stored) | 500 | Ca6Sc4P8O32 | 12.652 | 10 | −43833.65210 | 4.8078 9.8180 | 0.813 | 0.0870 |
| Our DFT code | r2scan (the frozen core as stored) | 500 | Ca6Sc4P8O32 | 12.652 | 38 | −43833.65227 | 4.8086 9.8177 | 0.814 | 0.0870 |
| Our DFT code | r2scan (the frozen core as stored) | 500 | Ca6Sc4P8O32 | 12.652 | 38 | −43833.65227 | 4.8086 9.8177 |  |  |
| Our DFT code | hse06 (the frozen core as stored) | 500 | Ca6Sc4P8O32 | 12.652 | 6 | −43719.63850 | 4.0229 10.4968 |  |  |
| Our DFT code | r2scan (the frozen core as stored) | 500 | Ca6Sc4P8O32 | 12.652 | 16 | −43833.65229 | 4.8037 9.8167 | 0.813 | 0.0870 |
| VASP | r2scan | 420 | Ca6Sc4P8O32 | 12.652 | 16 | −508.50855 |  | −1.677 | 0.2840 |
| VASP | r2scan+rvv10 | 420 | Ca6Sc4P8O32 | 12.652 | 16 | −499.00305 |  | −2.586 | 0.2350 |
| Our DFT code | r2scan | 500 | Ca6Sc4P8O32 | 12.652 | 10 | −43833.68879 | 4.8114 9.8227 | 0.928 | 0.0632 |
| Our DFT code | r2scan | 500 | Ca6Sc4P8O32 | 12.652 | 38 | −43833.68897 | 4.8121 9.8224 | 0.928 | 0.0632 |
| Our DFT code | r2scan | 500 | Ca6Sc4P8O32 | 12.652 | 10 | −43833.68879 | 4.8114 9.8227 |  |  |

Its other runs
| Program | Run | Functional | Cutoff or basis | Atoms | k-mesh | Charge | Energy (eV) | Levels round the gap (eV) |
| --- | --- | --- | --- | --- | --- | --- | --- | --- |
| VASP | supercell | pbesol | 300 eV | 100 | one point |  | −794.13765 | 1.981 1.995 6.537 6.582 |
| VASP | supercell | pbesol | 300 eV | 100 | one point | -1 | −784.15314 | 2.129 2.296 6.556 6.613 |
| VASP | supercell | pbesol | 300 eV | 100 | one point | -1 | −783.63148 | 2.062 2.180 6.470 6.521 |
| VASP | supercell | pbesol | 300 eV | 100 | one point | -1 | −784.03023 | 2.050 2.203 6.517 6.610 |
| VASP | supercell | pbesol | 300 eV | 100 | one point | +1 | −788.10213 | 1.851 1.862 1.887 6.585 |
| VASP | supercell | pbesol | 300 eV | 100 | one point | +1 | −788.10262 | 1.851 1.863 1.885 6.584 |
| VASP | supercell | pbesol | 300 eV | 100 | one point | +1 | −788.09844 | 1.847 1.862 1.881 6.587 |
| VASP | supercell | pbesol | 300 eV | 100 | one point | +1 | −788.20229 | 1.827 1.853 6.590 6.657; 1.887 1.906 1.929 1.988 |
| VASP | supercell | pbesol | 300 eV | 100 | one point |  | −786.25222 | 1.902 1.921 6.598 6.659; 1.927 1.973 2.002 6.598 |
| VASP | supercell | pbesol | 300 eV | 100 | one point |  | −786.25187 | 1.906 1.924 6.602 6.664; 1.931 1.976 2.004 6.602 |
| VASP | supercell | r2scan+rvv10 | 420 eV | 100 | one point |  | −998.09312 | 1.306 1.310 6.340 6.381 |
| VASP | supercell | r2scan+rvv10 | 420 eV | 100 | one point | -1 | −988.50077 | 1.493 1.663 6.351 6.402 |
| VASP | supercell | r2scan+rvv10 | 420 eV | 100 | one point | +1 | −991.08983 | 1.165 1.177 1.198 6.394 |
| VASP | supercell | r2scan+rvv10 | 420 eV | 100 | one point |  | −989.99632 | 1.264 1.279 6.436 6.487; 1.283 1.354 1.394 6.436 |
| VASP | supercell distorted for a carrier | pbesol | 300 eV | 100 | one point | -1 | −783.12341 | 3.382 4.127 6.367 6.443 |
| VASP | supercell distorted for a carrier | pbesol | 300 eV | 100 | one point | -1 | −783.15707 | 3.401 4.097 6.375 6.451 |
| VASP | supercell distorted for a carrier | pbesol | 300 eV | 100 | one point | -1 | −783.05033 | 3.410 3.894 6.385 6.450 |
| VASP | supercell distorted for a carrier | pbesol | 300 eV | 100 | one point | -1 | −783.08781 | 3.119 3.556 6.352 6.432 |
| VASP | supercell distorted for a carrier | pbesol | 300 eV | 100 | one point | -1 | −783.04410 | 3.377 3.717 6.447 6.499 |
| VASP | supercell distorted for a carrier | r2scan+rvv10 | 420 eV | 100 | one point | -1 | −987.48228 | 2.793 3.509 6.162 6.231 |
| VASP | supercell | pbesol | 300 eV | 100 | one point | -1 | −784.15522 | 2.153 2.317 6.561 6.626 |
| VASP | supercell | hse06 | 420 eV | 100 | one point | -1 | −930.25314 | 0.708 0.882 6.994 7.048 |
| VASP | supercell | hse06 | 420 eV | 100 | one point |  | −941.39570 | 0.514 0.515 6.991 7.036 |
| VASP | supercell | hse06 | 420 eV | 100 | one point |  | −931.60588 | 0.515 0.598 7.126 7.178; 0.519 0.599 2.002 7.126 |
